# HSE06 in a strained film for S2: SbWS4F

Its self-consistent runs, the preliminary ones and those for corrections included. Energies and band edges depend on the cutoff and k-points, and different programs and functionals share no zero. A gap that is reported also takes in k-points off these meshes
| Program | Functional | Cutoff (eV) | Cell | Å³/atom | k-points | Energy (eV) | Band edges on its mesh (eV) | Pressure (GPa) | Largest force (eV/Å) |
| --- | --- | --- | --- | --- | --- | --- | --- | --- | --- |
| Our DFT code | r2scan+rvv10 | 500 | W6Sb6S24F6 | 21.613 | 26 | −127952.15783 | 6.6389 8.4087 | 0.094 | 0.0019 |
| Our DFT code | r2scan+rvv10 | 500 | W6Sb6S24F6 | 21.830 | 26 | −127952.13211 | 6.5149 8.2045 | −0.401 | 0.0018 |
| Our DFT code | r2scan+rvv10 | 500 | W6Sb6S24F6 | 21.830 | 26 | −127952.13050 | 6.5142 8.1979 | −0.399 | 0.0020 |
| Our DFT code | r2scan+rvv10 | 500 | W6Sb6S24F6 | 21.830 | 26 | −127952.15371 | 6.5040 8.2864 | −0.033 | 0.0019 |
| Our DFT code | r2scan+rvv10 | 500 | W6Sb6S24F6 | 21.613 | 26 | −127952.15537 | 6.6445 8.4075 | 0.099 | 0.0019 |
| Our DFT code | r2scan+rvv10 | 500 | W6Sb6S24F6 | 21.613 | 26 | −127952.15375 | 6.6349 8.4084 | 0.089 | 0.0012 |
| Our DFT code | r2scan+rvv10 | 500 | W6Sb6S24F6 | 21.613 | 26 | −127952.13294 | 6.6426 8.4045 | 0.135 | 0.0025 |
| Our DFT code | r2scan+rvv10 | 500 | W6Sb6S24F6 | 21.454 | 26 | −127952.13212 | 6.7289 8.5501 | 0.574 | 0.0020 |
| Our DFT code | r2scan+rvv10 | 500 | W6Sb6S24F6 | 21.772 | 26 | −127952.14345 | 6.5507 8.2334 | −0.368 | 0.0018 |
| Our DFT code | hse06 | 500 | W6Sb6S24F6 | 21.613 | 4 | −127774.45910 | 6.3044 8.5945 |  |  |
| Our DFT code | r2scan+rvv10 | 500 | W6Sb6S24F6 | 21.454 | 7 | −127952.13348 | 6.7196 8.5500 |  |  |
| Our DFT code | r2scan+rvv10 | 500 | W6Sb6S24F6 | 21.613 | 7 | −127952.15853 | 6.6291 8.4085 |  |  |
| Our DFT code | r2scan+rvv10 | 500 | W6Sb6S24F6 | 21.772 | 7 | −127952.14356 | 6.5404 8.2332 |  |  |
| Our DFT code | hse06 | 500 | W6Sb6S24F6 | 21.454 | 4 | −127774.44978 | 6.3774 8.7876 |  |  |
| Our DFT code | hse06 | 500 | W6Sb6S24F6 | 21.613 | 4 | −127774.48120 | 6.3043 8.6055 |  |  |
| Our DFT code | hse06 | 500 | W6Sb6S24F6 | 21.772 | 4 | −127774.47212 | 6.2574 8.4246 |  |  |
